# Powder patterns and thermal motion: Ta4Se3O19, polymorph S10

DFT here is VASP in r²SCAN+rVV10.

The nominal charges in Ta4Se3O19 are Ta +5, Se +6 and O -2.

Conventional cell of polymorph S10 at 300 K, from DFT's static cell and the learned potential's expansion by zero-point and thermal motion together
| Space group | a (Å) | b | c | α (°) | β | γ |
| --- | --- | --- | --- | --- | --- | --- |
| P1 | 7.429 | 10.164 | 9.911 | 92.4 | 91.1 | 88.7 |

Its highest X-ray peaks from 2θ = 3.1° to 70°, simulated for a wavelength of 1.5406 Å and lines 0.12° wide, each given by the reflection that adds the most at its top, and how far the learned potential's own cell would shift that
| h k l | d (Å) | 2θ (°) | Peak's height (highest = 100) | Shift in 2θ (°) |
| --- | --- | --- | --- | --- |
| 0 1 1 | 6.948 | 12.73 | 41 | −0.04 |
| 0 2 −2 | 3.619 | 24.58 | 100 | 0.07 |
| 0 2 2 | 3.474 | 25.62 | 58 | −0.08 |
| 2 1 1 | 3.278 | 27.18 | 95 | −0.02 |
| 2 3 −1 | 2.477 | 36.24 | 32 | −0.05 |
| 2 −1 3 | 2.385 | 37.68 | 20 | 0.11 |

Mean square displacements in S10 at 300 K, in the learned potential (Å²)
| O | Se | Ta |
| --- | --- | --- |
| 0.0286 | 0.0089 | 0.0075 |

Limits and warnings
Texture, absorption, anomalous scattering and diffuse scattering are left out.
The neutron pattern is the nuclei's alone, with no magnetic lines.
With the force constants interpolated between the supercell's own wave vectors, S10 has imaginary modes down to 1.09i THz, which are left out of any sum that meets them. At q = (0, 1/2, 1/2) in the conventional cell's reciprocal axes, interpolation gives 0.83i THz, and a supercell that holds that wave vector gives 0.77i THz. So the structure may distort when cold, and values that hang on the lowest modes are unsure.
In S10 52% of the rms force at 100 K isn't harmonic, so its values at that temperature and above are rough.
No separate long-range electric term is added to the phonons, so the splitting of longitudinal from transverse optical modes is missing at Γ and rough near it.


The expansion behind the warm cell proved to hang on the size of the strains used to find it, so that cell and its lines' angles
  are rough.